# A search under pressure: Rb9Ca5Sn4H27

DFT here is VASP in r²SCAN+rVV10.

S86 at 5 GPa, as DFT relaxed it:
P1; a 6.375, b 9.347, c 12.849, α 109.0, β 99.8, γ 97.7
Rb 0.057 0.215 0.865
Rb 0.840 0.363 0.149
Rb 0.271 0.605 0.769
Rb 0.108 0.210 0.524
Rb 0.407 0.014 0.986
Rb 0.626 0.439 0.451
Rb 0.403 0.519 0.165
Rb 0.530 0.992 0.628
Rb 0.871 0.768 0.082
Ca 0.669 0.081 0.273
Ca 0.821 0.814 0.379
Ca 0.322 0.895 0.331
Ca 0.166 0.169 0.225
Ca 0.150 0.596 0.416
Sn 0.978 0.821 0.643
Sn 0.746 0.383 0.699
Sn 0.790 0.834 0.834
Sn 0.585 0.390 0.892
H 0.297 0.947 0.167
H 0.254 0.418 0.303
H 0.811 0.058 0.127
H 0.938 0.285 0.343
H 0.485 0.692 0.577
H 0.525 0.252 0.593
H 0.603 0.194 0.877
H 0.861 0.455 0.971
H 0.160 0.237 0.072
H 0.250 0.883 0.728
H 0.978 0.018 0.649
H 0.316 0.747 0.054
H 0.588 0.819 0.233
H 0.508 0.237 0.208
H 0.394 0.148 0.369
H 0.633 0.539 0.683
H 0.154 0.506 0.552
H 0.979 0.987 0.946
H 0.805 0.573 0.338
H 0.678 0.020 0.436
H 0.479 0.731 0.405
H 0.944 0.701 0.865
H 0.309 0.672 0.005
H 0.391 0.637 0.584
H 0.069 0.679 0.253
H 0.995 0.982 0.306
H 0.168 0.868 0.466
Rb has 5 to 9 H at 2.51–3.18 Å; Ca has 6 to 8 H at 2.09–2.53 Å; Sn has 2 H at 1.76–1.82 Å; H–H contacts of 0.76–0.78 Å.

VASP's OSZICAR for S86 at 5 GPa, and the stress from its OUTCAR, to which the script adds a correction for the finite basis (the Pulay stress):
       N       E                     dE             d eps       ncg     rms          rms(c)
DAV:   1    -0.402389168406E+03   -0.40239E+03   -0.97977E+00  8144   0.262E+01    0.117E+02
DAV:   2    -0.402525564378E+03   -0.13640E+00   -0.29543E+00  8848   0.113E+01    0.831E+01
DAV:   3    -0.402468256959E+03    0.57307E-01   -0.82319E-01  8656   0.891E+00    0.397E+01
DAV:   4    -0.402467852305E+03    0.40465E-03   -0.53377E-01  8848   0.484E+00    0.178E+01
DAV:   5    -0.402507518298E+03   -0.39666E-01   -0.28020E-01  8848   0.322E+00    0.383E+01
DAV:   6    -0.402518729075E+03   -0.11211E-01   -0.11194E-01  8848   0.160E+00    0.423E+01
DAV:   7    -0.402508449097E+03    0.10280E-01   -0.36674E-02  8848   0.165E+00    0.342E+01
DAV:   8    -0.402499650396E+03    0.87987E-02   -0.26346E-02  8664   0.141E+00    0.236E+01
DAV:   9    -0.402502765377E+03   -0.31150E-02   -0.15950E-02  8848   0.658E-01    0.246E+01
DAV:  10    -0.402495427882E+03    0.73375E-02   -0.72245E-03  8840   0.972E-01    0.218E+01
DAV:  11    -0.402488380582E+03    0.70473E-02   -0.10013E-02  8608   0.884E-01    0.175E+01
DAV:  12    -0.402486537384E+03    0.18432E-02   -0.43667E-03  8848   0.409E-01    0.137E+01
DAV:  13    -0.402486536053E+03    0.13314E-05   -0.15808E-03  8840   0.193E-01    0.131E+01
DAV:  14    -0.402485771475E+03    0.76458E-03   -0.13544E-03  8776   0.166E-01    0.111E+01
DAV:  15    -0.402485403220E+03    0.36825E-03   -0.82468E-04  7288   0.158E-01    0.101E+01
DAV:  16    -0.402483685782E+03    0.17174E-02   -0.48241E-03  8424   0.277E-01    0.441E+00
DAV:  17    -0.402483738987E+03   -0.53205E-04   -0.36588E-03  8368   0.301E-01    0.166E+00
DAV:  18    -0.402483895474E+03   -0.15649E-03   -0.18223E-03  7136   0.164E-01    0.946E-01
DAV:  19    -0.402483978208E+03   -0.82734E-04   -0.70168E-04  6304   0.152E-01    0.797E-01
DAV:  20    -0.402484026938E+03   -0.48730E-04   -0.43823E-04  5936   0.822E-02    0.501E-01
DAV:  21    -0.402484050489E+03   -0.23551E-04   -0.40815E-04  5336   0.126E-01    0.405E-01
DAV:  22    -0.402484111614E+03   -0.61125E-04   -0.47385E-04  7472   0.922E-02    0.116E+00
DAV:  23    -0.402484105775E+03    0.58389E-05   -0.16377E-04  5016   0.103E-01    0.105E+00
DAV:  24    -0.402484087099E+03    0.18676E-04   -0.69361E-05  3976   0.564E-02    0.921E-01
DAV:  25    -0.402484054950E+03    0.32148E-04   -0.31263E-05  4248   0.611E-02    0.592E-01
DAV:  26    -0.402484034051E+03    0.20899E-04   -0.28457E-05  3808   0.569E-02    0.171E-01
DAV:  27    -0.402484031818E+03    0.22325E-05   -0.89172E-06  3544   0.505E-02
   1 F= -.40248403E+03 E0= -.40248403E+03  d E =-.104480E-33
  in kB      47.82240    47.91741    48.10516     0.08965    -0.11514     0.19971
  external pressure =       47.95 kB  Pullay stress =        0.00 kB

S20 at 5 GPa, as DFT relaxed it:
P1; a 6.400, b 9.376, c 12.847, α 109.5, β 99.6, γ 98.3
Rb 0.034 0.220 0.873
Rb 0.837 0.360 0.149
Rb 0.266 0.600 0.770
Rb 0.108 0.219 0.525
Rb 0.402 0.010 0.984
Rb 0.633 0.434 0.451
Rb 0.404 0.516 0.168
Rb 0.552 0.983 0.623
Rb 0.862 0.766 0.077
Ca 0.665 0.079 0.271
Ca 0.814 0.813 0.376
Ca 0.315 0.895 0.329
Ca 0.163 0.168 0.226
Ca 0.144 0.598 0.416
Sn 0.054 0.854 0.665
Sn 0.736 0.380 0.699
Sn 0.791 0.830 0.826
Sn 0.561 0.382 0.889
H 0.291 0.945 0.165
H 0.258 0.419 0.308
H 0.807 0.056 0.126
H 0.935 0.284 0.341
H 0.488 0.680 0.560
H 0.521 0.242 0.592
H 0.585 0.187 0.873
H 0.833 0.453 0.972
H 0.160 0.235 0.074
H 0.828 0.759 0.546
H 0.003 0.037 0.658
H 0.303 0.738 0.053
H 0.580 0.818 0.230
H 0.506 0.235 0.208
H 0.392 0.147 0.368
H 0.618 0.530 0.679
H 0.099 0.521 0.555
H 0.970 0.983 0.946
H 0.800 0.572 0.337
H 0.676 0.020 0.433
H 0.469 0.731 0.401
H 0.937 0.698 0.862
H 0.286 0.661 0.004
H 0.403 0.643 0.583
H 0.062 0.676 0.250
H 0.990 0.982 0.305
H 0.159 0.868 0.465
Rb has 5 to 10 H at 2.52–3.19 Å; Ca has 7 or 8 H at 2.10–2.51 Å; Sn has 2 H at 1.76–1.82 Å; H–H contacts of 0.76 Å.

VASP's OSZICAR for S20 at 5 GPa, and the stress from its OUTCAR, to which the script adds a correction for the finite basis (the Pulay stress):
       N       E                     dE             d eps       ncg     rms          rms(c)
DAV:   1    -0.402483130541E+03   -0.40248E+03   -0.12104E+01  8208   0.238E+01    0.140E+02
DAV:   2    -0.402582894285E+03   -0.99764E-01   -0.36586E+00  8840   0.112E+01    0.101E+02
DAV:   3    -0.402502026200E+03    0.80868E-01   -0.12520E+00  8568   0.920E+00    0.586E+01
DAV:   4    -0.402460599262E+03    0.41427E-01   -0.75486E-01  8840   0.506E+00    0.155E+01
DAV:   5    -0.402517085784E+03   -0.56487E-01   -0.39293E-01  8848   0.360E+00    0.447E+01
DAV:   6    -0.402539001462E+03   -0.21916E-01   -0.15213E-01  8840   0.209E+00    0.538E+01
DAV:   7    -0.402541111807E+03   -0.21103E-02   -0.68010E-02  8848   0.160E+00    0.583E+01
DAV:   8    -0.402491951032E+03    0.49161E-01   -0.45841E-02  8488   0.210E+00    0.309E+01
DAV:   9    -0.402483275222E+03    0.86758E-02   -0.32074E-02  8776   0.859E-01    0.181E+01
DAV:  10    -0.402482194759E+03    0.10805E-02   -0.11922E-02  8848   0.536E-01    0.125E+01
DAV:  11    -0.402481691962E+03    0.50280E-03   -0.67495E-03  8848   0.401E-01    0.858E+00
DAV:  12    -0.402481753777E+03   -0.61815E-04   -0.58389E-03  8848   0.352E-01    0.495E+00
DAV:  13    -0.402482013507E+03   -0.25973E-03   -0.44539E-03  8824   0.297E-01    0.280E+00
DAV:  14    -0.402482375579E+03   -0.36207E-03   -0.48712E-03  8824   0.257E-01    0.111E+00
DAV:  15    -0.402482580506E+03   -0.20493E-03   -0.25185E-03  8344   0.245E-01    0.996E-01
DAV:  16    -0.402482677480E+03   -0.96974E-04   -0.11735E-03  6288   0.126E-01    0.130E+00
DAV:  17    -0.402482785753E+03   -0.10827E-03   -0.81116E-04  5840   0.134E-01    0.188E+00
DAV:  18    -0.402482840018E+03   -0.54265E-04   -0.51051E-04  5152   0.946E-02    0.220E+00
DAV:  19    -0.402482744194E+03    0.95824E-04   -0.23576E-04  4920   0.978E-02    0.170E+00
DAV:  20    -0.402482624337E+03    0.11986E-03   -0.11105E-04  5584   0.631E-02    0.839E-01
DAV:  21    -0.402482603788E+03    0.20549E-04   -0.20630E-05  4352   0.700E-02    0.682E-01
DAV:  22    -0.402482581962E+03    0.21826E-04   -0.21970E-04  6296   0.724E-02    0.406E-01
DAV:  23    -0.402482589060E+03   -0.70978E-05   -0.61556E-05  5632   0.816E-02
   1 F= -.40248259E+03 E0= -.40248259E+03  d E =-.651441E-30
  in kB      48.14170    47.86896    48.20814     0.05942    -0.15358     0.18418
  external pressure =       48.07 kB  Pullay stress =        0.00 kB

S57 at 5 GPa, as DFT relaxed it:
P1; a 6.455, b 9.356, c 12.793, α 110.0, β 99.6, γ 97.7
Rb 0.076 0.220 0.874
Rb 0.863 0.378 0.161
Rb 0.298 0.613 0.766
Rb 0.145 0.210 0.540
Rb 0.433 0.025 0.995
Rb 0.619 0.466 0.462
Rb 0.424 0.529 0.173
Rb 0.545 0.977 0.637
Rb 0.898 0.779 0.089
Ca 0.692 0.097 0.284
Ca 0.844 0.829 0.385
Ca 0.348 0.912 0.338
Ca 0.187 0.182 0.234
Ca 0.185 0.630 0.430
Sn 0.011 0.834 0.656
Sn 0.772 0.382 0.703
Sn 0.815 0.836 0.842
Sn 0.604 0.393 0.896
H 0.321 0.961 0.175
H 0.258 0.434 0.310
H 0.835 0.073 0.138
H 0.968 0.293 0.362
H 0.398 0.661 0.589
H 0.558 0.243 0.597
H 0.631 0.200 0.886
H 0.873 0.465 0.981
H 0.182 0.248 0.082
H 0.262 0.938 0.754
H 0.964 0.017 0.649
H 0.339 0.752 0.058
H 0.612 0.833 0.238
H 0.531 0.255 0.221
H 0.416 0.165 0.379
H 0.651 0.534 0.687
H 0.025 0.434 0.487
H 0.005 0.989 0.956
H 0.838 0.589 0.355
H 0.702 0.034 0.443
H 0.504 0.747 0.407
H 0.972 0.703 0.869
H 0.323 0.676 0.007
H 0.054 0.502 0.546
H 0.093 0.695 0.263
H 0.019 0.997 0.315
H 0.188 0.893 0.474
Rb has 5 to 10 H at 2.54–3.25 Å; Ca has 6 or 8 H at 2.11–2.52 Å; Sn has 2 H at 1.76–1.81 Å; H–H contacts of 0.76–0.78 Å.

VASP's OSZICAR for S57 at 5 GPa, and the stress from its OUTCAR, to which the script adds a correction for the finite basis (the Pulay stress):
       N       E                     dE             d eps       ncg     rms          rms(c)
DAV:   1    -0.402829322031E+03   -0.40283E+03   -0.14313E+01  8250   0.264E+01    0.169E+02
DAV:   2    -0.402845969344E+03   -0.16647E-01   -0.59392E+00  8920   0.148E+01    0.119E+02
DAV:   3    -0.402488357524E+03    0.35761E+00   -0.18651E+00  8540   0.121E+01    0.554E+01
DAV:   4    -0.402474204132E+03    0.14153E-01   -0.10674E+00  8930   0.707E+00    0.204E+01
DAV:   5    -0.402488201938E+03   -0.13998E-01   -0.29717E-01  8960   0.423E+00    0.134E+01
DAV:   6    -0.402484898284E+03    0.33037E-02   -0.98990E-02  8960   0.256E+00    0.945E+00
DAV:   7    -0.402482364718E+03    0.25336E-02   -0.35975E-02  8960   0.209E+00    0.401E+00
DAV:   8    -0.402484208678E+03   -0.18440E-02   -0.19803E-02  8960   0.111E+00    0.404E+00
DAV:   9    -0.402484430990E+03   -0.22231E-03   -0.85718E-03  8960   0.776E-01    0.298E+00
DAV:  10    -0.402484142408E+03    0.28858E-03   -0.48608E-03  8950   0.573E-01    0.137E+00
DAV:  11    -0.402484354903E+03   -0.21249E-03   -0.22820E-03  8960   0.315E-01    0.895E-01
DAV:  12    -0.402484456729E+03   -0.10183E-03   -0.97835E-04  8960   0.235E-01    0.701E-01
DAV:  13    -0.402484517108E+03   -0.60379E-04   -0.58805E-04  8960   0.188E-01    0.119E+00
DAV:  14    -0.402484541731E+03   -0.24624E-04   -0.35034E-04  8360   0.214E-01    0.768E-01
DAV:  15    -0.402484555086E+03   -0.13355E-04   -0.20303E-04  7670   0.113E-01    0.553E-01
DAV:  16    -0.402484509173E+03    0.45913E-04   -0.66534E-05  5490   0.116E-01    0.422E-01
DAV:  17    -0.402484476125E+03    0.33049E-04   -0.10031E-04  6230   0.115E-01    0.369E-01
DAV:  18    -0.402484464155E+03    0.11969E-04   -0.85528E-05  5460   0.854E-02
   1 F= -.40248446E+03 E0= -.40248446E+03  d E =-.157934E-32
  in kB      47.91778    47.79567    48.00099     0.00867    -0.14578     0.11423
  external pressure =       47.90 kB  Pullay stress =        0.00 kB

S2 at 5 GPa, as DFT relaxed it:
P1; a 6.252, b 9.351, c 12.969, α 105.4, β 97.0, γ 99.9
Rb 0.066 0.189 0.849
Rb 0.820 0.357 0.143
Rb 0.240 0.522 0.731
Rb 0.052 0.162 0.504
Rb 0.388 0.012 0.989
Rb 0.560 0.409 0.445
Rb 0.367 0.507 0.145
Rb 0.470 0.934 0.592
Rb 0.851 0.777 0.075
Ca 0.632 0.065 0.267
Ca 0.759 0.776 0.361
Ca 0.270 0.867 0.317
Ca 0.137 0.159 0.220
Ca 0.091 0.553 0.399
Sn 0.967 0.788 0.650
Sn 0.694 0.320 0.688
Sn 0.690 0.826 0.813
Sn 0.631 0.417 0.905
H 0.015 0.659 0.238
H 0.218 0.401 0.285
H 0.270 0.944 0.166
H 0.900 0.271 0.338
H 0.191 0.461 0.527
H 0.658 0.495 0.668
H 0.620 0.232 0.920
H 0.920 0.469 0.966
H 0.136 0.218 0.059
H 0.741 0.730 0.538
H 0.008 0.981 0.643
H 0.380 0.700 0.001
H 0.788 0.056 0.124
H 0.481 0.225 0.203
H 0.350 0.120 0.361
H 0.405 0.240 0.657
H 0.050 0.649 0.900
H 0.923 0.928 0.916
H 0.750 0.541 0.328
H 0.625 0.982 0.417
H 0.414 0.697 0.387
H 0.631 0.006 0.806
H 0.373 0.750 0.057
H 0.048 0.713 0.875
H 0.546 0.804 0.223
H 0.951 0.962 0.295
H 0.097 0.820 0.447
Rb has 5 to 11 H at 2.49–3.16 Å; Ca has 5 to 8 H at 2.09–2.49 Å; Sn has 2 H at 1.77–1.81 Å; H–H contacts of 0.75–0.76 Å.

VASP's OSZICAR for S2 at 5 GPa, and the stress from its OUTCAR, to which the script adds a correction for the finite basis (the Pulay stress):
       N       E                     dE             d eps       ncg     rms          rms(c)
DAV:   1    -0.402412513054E+03   -0.40241E+03   -0.14280E+01  8128   0.307E+01    0.191E+02
DAV:   2    -0.402634228890E+03   -0.22172E+00   -0.51124E+00  8848   0.137E+01    0.130E+02
DAV:   3    -0.402484355333E+03    0.14987E+00   -0.11626E+00  8736   0.874E+00    0.381E+01
DAV:   4    -0.402519094480E+03   -0.34739E-01   -0.86002E-01  8848   0.555E+00    0.339E+01
DAV:   5    -0.402635750248E+03   -0.11666E+00   -0.47158E-01  8848   0.475E+00    0.821E+01
DAV:   6    -0.402525047330E+03    0.11070E+00   -0.28189E-01  8328   0.462E+00    0.234E+01
DAV:   7    -0.402524595658E+03    0.45167E-03   -0.62171E-02  8848   0.157E+00    0.155E+01
DAV:   8    -0.402523454956E+03    0.11407E-02   -0.17650E-02  8848   0.857E-01    0.931E+00
DAV:   9    -0.402523887497E+03   -0.43254E-03   -0.97077E-03  8848   0.547E-01    0.556E+00
DAV:  10    -0.402524189742E+03   -0.30224E-03   -0.86512E-03  8848   0.481E-01    0.560E-01
DAV:  11    -0.402524676422E+03   -0.48668E-03   -0.48732E-03  8848   0.399E-01    0.280E-01
DAV:  12    -0.402524931830E+03   -0.25541E-03   -0.26934E-03  8848   0.271E-01    0.445E-01
DAV:  13    -0.402525018734E+03   -0.86904E-04   -0.14501E-03  8824   0.256E-01    0.204E-01
DAV:  14    -0.402525093932E+03   -0.75198E-04   -0.81198E-04  8560   0.157E-01    0.350E-01
DAV:  15    -0.402525131005E+03   -0.37073E-04   -0.43205E-04  6304   0.134E-01    0.448E-01
DAV:  16    -0.402525150578E+03   -0.19572E-04   -0.24300E-04  5960   0.927E-02    0.535E-01
DAV:  17    -0.402525167199E+03   -0.16622E-04   -0.13520E-04  5008   0.804E-02    0.653E-01
DAV:  18    -0.402525137741E+03    0.29459E-04   -0.54125E-05  4456   0.748E-02    0.246E-01
DAV:  19    -0.402525131487E+03    0.62536E-05   -0.25791E-05  3952   0.636E-02
   1 F= -.40252513E+03 E0= -.40252513E+03  d E =-.112577E-34
  in kB      47.89660    47.84794    48.09767    -0.02824    -0.00668     0.22565
  external pressure =       47.95 kB  Pullay stress =        0.00 kB

RbSnH at 5 GPa, as DFT relaxed it:
C2/c; a 12.159, b 7.617, c 7.105, α 90.0, β 125.6, γ 90.0
Rb 8f 0.794 0.478 0.544
Sn 8f 0.010 0.184 0.051
H 8f 0.169 0.780 0.148
Rb has 4 H at 2.74–2.84 Å; Sn has 1 H at 1.80 Å.

VASP's OSZICAR for RbSnH at 5 GPa, and the stress from its OUTCAR, to which the script adds a correction for the finite basis (the Pulay stress):
       N       E                     dE             d eps       ncg     rms          rms(c)
DAV:   1    -0.176898567794E+03   -0.17690E+03   -0.45001E+00  6112   0.197E+01    0.874E+01
DAV:   2    -0.176938702060E+03   -0.40134E-01   -0.75793E-01  6376   0.669E+00    0.552E+01
DAV:   3    -0.176927589056E+03    0.11113E-01   -0.20490E-01  5936   0.355E+00    0.117E+01
DAV:   4    -0.176924658086E+03    0.29310E-02   -0.42201E-02  6200   0.215E+00    0.597E+00
DAV:   5    -0.176925557916E+03   -0.89983E-03   -0.79491E-03  6184   0.628E-01    0.293E+00
DAV:   6    -0.176925953743E+03   -0.39583E-03   -0.19005E-03  6336   0.269E-01    0.256E+00
DAV:   7    -0.176925939696E+03    0.14047E-04   -0.14063E-03  6280   0.173E-01    0.773E-01
DAV:   8    -0.176925923626E+03    0.16070E-04   -0.32520E-04  6224   0.892E-02    0.189E-01
DAV:   9    -0.176925920619E+03    0.30069E-05   -0.54162E-05  5160   0.543E-02    0.645E-02
DAV:  10    -0.176925917452E+03    0.31669E-05   -0.74180E-06  2824   0.379E-02
   1 F= -.17692592E+03 E0= -.17692592E+03  d E =-.160691E-18
  in kB      48.97597    49.22271    48.77193     0.00000    -0.00000     0.16892
  external pressure =       48.99 kB  Pullay stress =        0.00 kB

CaH2 at 5 GPa, as DFT relaxed it:
Pnma; a 5.664, b 3.449, c 6.570, α 90.0, β 90.0, γ 90.0
Ca 4c 0.241 0.250 0.612
H 4c 0.973 0.250 0.181
H 4c 0.147 0.750 0.428
Ca has 9 H at 2.17–2.51 Å.

VASP's OSZICAR for CaH2 at 5 GPa, and the stress from its OUTCAR, to which the script adds a correction for the finite basis (the Pulay stress):
       N       E                     dE             d eps       ncg     rms          rms(c)
DAV:   1    -0.822419872928E+02   -0.82242E+02   -0.12868E+00  3808   0.704E+00    0.109E+00
DAV:   2    -0.822431379503E+02   -0.11507E-02   -0.71453E-02  5824   0.229E+00    0.103E+00
DAV:   3    -0.822423702249E+02    0.76773E-03   -0.41213E-03  5856   0.413E-01    0.949E-01
DAV:   4    -0.822418689125E+02    0.50131E-03   -0.24179E-03  5232   0.214E-01    0.749E-02
DAV:   5    -0.822418751791E+02   -0.62666E-05   -0.30799E-04  5808   0.775E-02    0.694E-02
DAV:   6    -0.822418858971E+02   -0.10718E-04   -0.62191E-06  4352   0.227E-02    0.209E-02
DAV:   7    -0.822418856464E+02    0.25062E-06   -0.14956E-06  3312   0.137E-02
   1 F= -.82241886E+02 E0= -.82241886E+02  d E =-.827116E-14
  in kB      46.31831    46.89087    46.93353     0.00000     0.00000     0.00000
  external pressure =       46.71 kB  Pullay stress =        0.00 kB

RbH at 5 GPa, as DFT relaxed it:
Pm-3m; a 3.311, b 3.311, c 3.311, α 90.0, β 90.0, γ 90.0
Rb 1a 0.000 0.000 0.000
H 1b 0.500 0.500 0.500
Rb has 8 H at 2.87 Å.

VASP's OSZICAR for RbH at 5 GPa, and the stress from its OUTCAR, to which the script adds a correction for the finite basis (the Pulay stress):
       N       E                     dE             d eps       ncg     rms          rms(c)
DAV:   1    -0.196848149242E+02   -0.19685E+02   -0.29834E-01  1280   0.144E+00    0.359E+00
DAV:   2    -0.196838823488E+02    0.93258E-03   -0.10842E-02  2064   0.342E-01    0.516E-01
DAV:   3    -0.196836179697E+02    0.26438E-03   -0.93108E-04  1936   0.759E-02    0.857E-01
DAV:   4    -0.196836877972E+02   -0.69828E-04   -0.47894E-04  1392   0.624E-02    0.375E-01
DAV:   5    -0.196836890164E+02   -0.12192E-05   -0.53049E-05  2032   0.227E-02    0.102E-01
DAV:   6    -0.196836897268E+02   -0.71046E-06   -0.22096E-05  1936   0.140E-02    0.184E-01
DAV:   7    -0.196836892924E+02    0.43443E-06   -0.49391E-06  1936   0.512E-03
   1 F= -.19683689E+02 E0= -.19683689E+02  d E =-.374006E-55
  in kB      48.83865    48.83865    48.83865    -0.00000    -0.00000    -0.00000
  external pressure =       48.84 kB  Pullay stress =        0.00 kB

H at 5 GPa, as DFT relaxed it:
Cmce; a 3.665, b 3.612, c 3.655, α 90.0, β 90.0, γ 90.0
H 8f 0.500 0.073 0.571
H–H contacts of 0.74 Å.

VASP's OSZICAR for H at 5 GPa, and the stress from its OUTCAR, to which the script adds a correction for the finite basis (the Pulay stress):
       N       E                     dE             d eps       ncg     rms          rms(c)
DAV:   1    -0.134800029111E+02   -0.13480E+02   -0.11373E-01  7840   0.167E+00    0.111E-01
DAV:   2    -0.134803906604E+02   -0.38775E-03   -0.72237E-04 10888   0.145E-01    0.697E-02
DAV:   3    -0.134805015361E+02   -0.11088E-03   -0.11032E-04  8080   0.649E-02    0.382E-03
DAV:   4    -0.134805020606E+02   -0.52445E-06   -0.15258E-07 10872   0.203E-03    0.240E-03
DAV:   5    -0.134805026821E+02   -0.62154E-06   -0.36171E-07  8280   0.323E-03
   1 F= -.13480503E+02 E0= -.13480503E+02  d E =-.219738E-16
  in kB      42.01559    42.31149    42.28657     0.00000     0.00000     0.00000
  external pressure =       42.20 kB  Pullay stress =        0.00 kB
